# Phonons of CuI in DFT: Be3V3Cu2IO12

Calculated with VASP (r²SCAN+rVV10) and phonopy.

## The displacements

| Run | Atom | Displacement (Å) | Energy above the undisplaced cell (meV) | Restoring force over displacement (eV/Å²) | Electronic steps |
| --- | --- | --- | --- | --- | --- |
| 1 | Cu 1 | 0.0065 −0.0113 −0.0152 | 1.45 | 2.669 | 12 |
| 2 | Cu 10 | 0.0065 −0.0113 −0.0152 | −0.31 | 3.185 | 14 |
| 3 | I 37 | 0.0065 −0.0113 −0.0152 | 1.59 | 5.528 | 13 |
| 4 | I 46 | 0.0065 −0.0113 −0.0152 | 0.44 | 5.169 | 12 |
| 5 | Cu 1 | −0.0065 0.0113 0.0152 | −0.35 | 3.260 | 28 |
| 6 | Cu 10 | −0.0065 0.0113 0.0152 | 1.39 | 2.608 | 12 |
| 7 | I 37 | −0.0065 0.0113 0.0152 | 0.51 | 5.295 | 13 |
| 8 | I 46 | −0.0065 0.0113 0.0152 | 1.61 | 5.445 | 12 |

## The run that the report quotes

```
DAV:   7    -0.126567934936E+04   -0.16754E-03   -0.43451E-03  1200   0.486E-01    0.278E-01
DAV:   8    -0.126567947153E+04   -0.12217E-03   -0.19268E-03  1008   0.316E-01    0.847E-02
DAV:   9    -0.126567950159E+04   -0.30060E-04   -0.67463E-04  1056   0.168E-01    0.944E-02
DAV:  10    -0.126567949155E+04    0.10041E-04   -0.15253E-04   976   0.950E-02    0.294E-02
DAV:  11    -0.126567948998E+04    0.15715E-05   -0.60942E-05  1128   0.291E-02    0.222E-02
DAV:  12    -0.126567948729E+04    0.26882E-05   -0.41549E-06   496   0.161E-02    0.915E-03
DAV:  13    -0.126567948784E+04   -0.55650E-06   -0.22884E-06   464   0.134E-02
   1 F= -.12656795E+04 E0= -.12656795E+04  d E =-.778793E-14
```

```
  FREE ENERGIE OF THE ION-ELECTRON SYSTEM (eV)
  ---------------------------------------------------
  free  energy   TOTEN  =     -1265.67948784 eV

  energy  without entropy=    -1265.67948784  energy(sigma->0) =    -1265.67948784
 POSITION                                       TOTAL-FORCE (eV/Angst)
 -----------------------------------------------------------------------------------
      0.00000      0.00000     -9.67300        -0.000046      0.000019      0.062314
     -2.05180    -10.66144     -9.67300         0.000274      0.000113      0.062072
      2.05179    -10.66144     -9.67300        -0.000237      0.000121      0.061964
      4.10359     -7.10762     -9.67300        -0.000237     -0.000096      0.061935
     -4.10359     -7.10762     -9.67300         0.000161     -0.000049      0.061905
     -0.00000     -7.10762     -9.67300         0.000092     -0.000124      0.062057
      2.05179     -3.55381     -9.67300        -0.000062     -0.000171      0.062131
     -0.00000    -14.21525     -9.67300         0.000088      0.000140      0.061945
     -2.05180     -3.55381     -9.67300         0.000029     -0.000068      0.061980
     -0.00000    -18.95366     -8.32699        -0.000033     -0.000202     -0.058463
     -2.05180     -8.29223     -8.32699         0.000105     -0.000092     -0.058688
      2.05179     -8.29223     -8.32699        -0.000135      0.000015     -0.058761
     -2.05180    -15.39985     -8.32699        -0.000271      0.000193     -0.058729
      2.05179    -15.39985     -8.32699         0.000198      0.000178     -0.058573
     -0.00000     -4.73841     -8.32699         0.000062      0.000128     -0.058790
     -4.10359    -11.84604     -8.32699         0.000007     -0.000101     -0.058521
     -0.00000    -11.84604     -8.32699        -0.000040      0.000101     -0.058740
      4.10359    -11.84604     -8.32699         0.000052     -0.000074     -0.058476
     -4.10359     -9.47683     -1.12632         0.013211      0.007994     -0.064627
      0.00000     -9.47683     -1.12632        -0.000398      0.000233     -0.059099
      4.10359     -9.47683     -1.12632        -0.002389      0.001447     -0.057184
     -0.00000    -16.58446     -1.12632         0.000158      0.000451     -0.059157
     -2.05179     -5.92302     -1.12632         0.000545      0.000270     -0.059607
      2.05180     -5.92302     -1.12632        -0.000695      0.000717     -0.059487
     -2.05179    -13.03065     -1.12632        -0.000574     -0.000020     -0.058913
      2.05179    -13.03065     -1.12632         0.000281     -0.000288     -0.059042
      0.00000     -2.36921     -1.12632        -0.000239     -0.029295     -0.072639
      0.00000      0.00000     -2.47232        -0.002676      0.004459      0.011714
     -2.05180    -10.66144     -2.47232        -0.000487      0.000242      0.061605
      2.05179    -10.66144     -2.47232         0.000012      0.000044      0.061466
      4.10359     -7.10762     -2.47232        -0.000149      0.000011      0.061517
     -4.10359     -7.10762     -2.47232         0.000188     -0.000545      0.061691
     -0.00000     -7.10762     -2.47232         0.000040     -0.000026      0.061885
      2.05179     -3.55381     -2.47232        -0.001015      0.000584      0.061894
     -0.00000    -14.21525     -2.47232        -0.000124      0.000095      0.061846
     -2.05180     -3.55381     -2.47232         0.001132      0.000514      0.061851
      0.00650     -0.01125    -14.31432        -0.027021      0.047930      0.134361
     -2.05180    -10.66144    -14.29911         0.005463      0.000840      0.036295
      2.05179    -10.66144    -14.29911         0.006217      0.001030      0.036400
      4.10359     -7.10762    -14.29911         0.005805     -0.010239      0.036545
     -4.10359     -7.10762    -14.29911        -0.003819     -0.004581      0.036540
     -0.00000     -7.10762    -14.29911         0.000014     -0.000064      0.035440
      2.05179     -3.55381    -14.29911         0.005982     -0.009804      0.036167
     -0.00000    -14.21525    -14.29911         0.000013     -0.000072      0.035500
     -2.05180     -3.55381    -14.29911        -0.003859     -0.004325      0.036346
     -0.00000    -18.95366    -10.90495        -0.000117     -0.001945     -0.041725
     -2.05180     -8.29223    -10.90495         0.000124     -0.000072     -0.038504
      2.05179     -8.29223    -10.90495        -0.000051     -0.000035     -0.038402
     -2.05180    -15.39985    -10.90495        -0.000042      0.000133     -0.038784
      2.05179    -15.39985    -10.90495        -0.000019      0.000184     -0.038859
     -0.00000     -4.73841    -10.90495         0.000039      0.000046     -0.038559
     -4.10359    -11.84604    -10.90495        -0.000260      0.000151     -0.039446
     -0.00000    -11.84604    -10.90495        -0.000017     -0.000010     -0.038601
      4.10359    -11.84604    -10.90495         0.000906      0.000622     -0.040552
     -4.10359     -9.47683     -3.70427         0.005599      0.003303     -0.048080
      0.00000     -9.47683     -3.70427         0.000118     -0.000102     -0.038222
      4.10359     -9.47683     -3.70427        -0.002023      0.001167     -0.043450
     -0.00000    -16.58446     -3.70427        -0.000109     -0.000008     -0.038327
     -2.05179     -5.92302     -3.70427        -0.000115      0.000005     -0.038050
      2.05180     -5.92302     -3.70427         0.000163     -0.000089     -0.038073
     -2.05179    -13.03065     -3.70427         0.000178     -0.000042     -0.038433
      2.05179    -13.03065     -3.70427        -0.000129      0.000119     -0.038395
      0.00000     -2.36921     -3.70427        -0.000061     -0.010723     -0.052645
      0.00000      0.00000     -7.09844        -0.000003      0.000027      0.035516
     -2.05180    -10.66144     -7.09844         0.000063     -0.000046      0.035190
      2.05179    -10.66144     -7.09844         0.000111     -0.000038      0.035265
      4.10359     -7.10762     -7.09844         0.000145     -0.000226      0.035277
     -4.10359     -7.10762     -7.09844        -0.000167     -0.000120      0.035194
     -0.00000     -7.10762     -7.09844         0.000016     -0.000056      0.035424
      2.05179     -3.55381     -7.09844         0.000125     -0.000021      0.034987
     -0.00000    -14.21525     -7.09844         0.000039      0.000061      0.035368
     -2.05180     -3.55381     -7.09844        -0.000137      0.000079      0.035013
 -----------------------------------------------------------------------------------
    total drift:                                0.000096     -0.000275     -0.004846
```

## Frequencies at the wave vectors that the supercell holds, in THz

(−0.333, 0.333, 0.000): 0.74 0.92 1.01 1.11 1.16 1.24 1.75 1.90 2.15 2.18 2.68 2.72 2.81 2.86 3.45 3.52 3.53 3.56 3.83 3.87 4.72 4.79 4.90 5.00

(0.333, 0.333, 0.000): 1.17 1.38 1.38 1.41 1.80 1.80 1.84 1.84 2.47 2.48 2.48 2.50 3.31 3.31 3.57 3.60 3.60 3.60 3.95 3.95 4.85 4.85 4.85 4.86

Further known sources of error: the mesh of k-points or wave vectors.
